# A search under pressure: TaBi6SbF40

DFT here is VASP in r²SCAN+rVV10.

S2 at 15 GPa, as DFT relaxed it:
P1; a 8.330, b 8.335, c 8.981, α 111.2, β 111.1, γ 101.2
Ta 0.246 0.753 0.501
Bi 0.743 0.744 0.647
Bi 0.259 0.251 0.851
Bi 0.756 0.244 0.503
Bi 0.256 0.255 0.356
Bi 0.757 0.245 0.004
Bi 0.247 0.754 0.003
Sb 0.753 0.749 0.155
F 0.006 0.214 0.670
F 0.784 0.994 0.833
F 0.996 0.788 0.831
F 0.211 0.996 0.665
F 0.282 0.498 0.031
F 0.632 0.633 0.247
F 0.057 0.669 0.063
F 0.448 0.842 0.244
F 0.544 0.156 0.267
F 0.842 0.453 0.240
F 0.718 0.498 0.465
F 0.126 0.126 0.940
F 0.493 0.719 0.469
F 0.503 0.286 0.041
F 0.162 0.558 0.274
F 0.876 0.877 0.563
F 0.377 0.381 0.259
F 0.941 0.326 0.434
F 0.321 0.935 0.444
F 0.669 0.058 0.066
F 0.006 0.213 0.169
F 0.784 0.985 0.327
F 0.990 0.783 0.327
F 0.209 0.003 0.170
F 0.278 0.506 0.531
F 0.616 0.620 0.741
F 0.061 0.674 0.554
F 0.442 0.836 0.727
F 0.545 0.165 0.770
F 0.840 0.456 0.738
F 0.721 0.515 0.980
F 0.126 0.126 0.445
F 0.517 0.724 0.985
F 0.501 0.281 0.538
F 0.163 0.552 0.762
F 0.868 0.868 0.063
F 0.378 0.382 0.755
F 0.940 0.331 0.936
F 0.332 0.942 0.938
F 0.669 0.058 0.567
Ta has 8 F at 1.84–2.27 Å; Bi has 6 to 8 F at 1.93–2.32 Å; Sb has 6 F at 1.84–1.92 Å.

VASP's OSZICAR for S2 at 15 GPa, and the stress from its OUTCAR, to which the script adds a correction for the finite basis (the Pulay stress):
       N       E                     dE             d eps       ncg     rms          rms(c)
DAV:   1    -0.636901370454E+03   -0.63690E+03   -0.74883E+00 12768   0.290E+01    0.363E+01
DAV:   2    -0.636762825293E+03    0.13855E+00   -0.94867E-01 14232   0.115E+01    0.261E+01
DAV:   3    -0.636791229209E+03   -0.28404E-01   -0.32009E-01 14328   0.729E+00    0.585E+00
DAV:   4    -0.636768791838E+03    0.22437E-01   -0.13349E-01 14344   0.481E+00    0.126E+00
DAV:   5    -0.636769996407E+03   -0.12046E-02   -0.18812E-02 14136   0.927E-01    0.309E-01
DAV:   6    -0.636770013342E+03   -0.16935E-04   -0.28442E-03 12480   0.670E-01    0.219E-01
DAV:   7    -0.636769967280E+03    0.46062E-04   -0.22700E-04 10096   0.291E-01    0.956E-02
DAV:   8    -0.636769973561E+03   -0.62815E-05   -0.21750E-04 11096   0.959E-02    0.393E-02
DAV:   9    -0.636769974331E+03   -0.76945E-06   -0.25440E-05  5728   0.423E-02
   1 F= -.63676997E+03 E0= -.63676997E+03  d E =-.343408E-13
  in kB     145.02419   145.43773   144.76847     0.09216    -0.02931     0.02032
  external pressure =      145.08 kB  Pullay stress =        0.00 kB

S1 at 15 GPa, as DFT relaxed it:
P1; a 7.911, b 7.917, c 8.974, α 100.8, β 100.8, γ 109.0
Ta 0.501 0.497 0.997
Bi 0.491 0.993 0.598
Bi 0.993 0.003 0.998
Bi 0.002 0.505 0.904
Bi 0.002 0.504 0.401
Bi 0.992 0.004 0.500
Bi 0.503 0.493 0.499
Sb 0.497 0.999 0.096
F 0.733 0.029 0.058
F 0.539 0.245 0.561
F 0.589 0.698 0.404
F 0.202 0.094 0.912
F 0.806 0.920 0.799
F 0.415 0.303 0.300
F 0.469 0.747 0.642
F 0.262 0.967 0.138
F 0.423 0.309 0.814
F 0.680 0.571 0.184
F 0.310 0.419 0.089
F 0.586 0.690 0.909
F 0.254 0.531 0.863
F 0.627 0.126 0.814
F 0.381 0.880 0.886
F 0.873 0.373 0.182
F 0.248 0.525 0.356
F 0.531 0.237 0.061
F 0.246 0.966 0.646
F 0.748 0.462 0.940
F 0.299 0.405 0.593
F 0.911 0.793 0.087
F 0.964 0.255 0.944
F 0.749 0.455 0.434
F 0.129 0.625 0.621
F 0.131 0.627 0.124
F 0.075 0.186 0.200
F 0.694 0.579 0.698
F 0.808 0.916 0.297
F 0.078 0.191 0.700
F 0.906 0.791 0.586
F 0.204 0.086 0.412
F 0.616 0.113 0.306
F 0.027 0.748 0.354
F 0.877 0.376 0.685
F 0.368 0.864 0.378
F 0.742 0.034 0.557
F 0.035 0.751 0.856
F 0.959 0.252 0.438
F 0.472 0.761 0.133
Ta has 6 F at 1.84–2.22 Å; Bi has 6 to 8 F at 1.93–2.33 Å; Sb has 6 F at 1.84–1.93 Å.

VASP's OSZICAR for S1 at 15 GPa, and the stress from its OUTCAR, to which the script adds a correction for the finite basis (the Pulay stress):
       N       E                     dE             d eps       ncg     rms          rms(c)
DAV:   1    -0.636799343736E+03   -0.63680E+03   -0.74418E+00 12632   0.293E+01    0.342E+01
DAV:   2    -0.636709790297E+03    0.89553E-01   -0.89466E-01 14336   0.101E+01    0.268E+01
DAV:   3    -0.636761181040E+03   -0.51391E-01   -0.36968E-01 14160   0.933E+00    0.159E+01
DAV:   4    -0.636712426477E+03    0.48755E-01   -0.18347E-01 14448   0.663E+00    0.174E+00
DAV:   5    -0.636714731046E+03   -0.23046E-02   -0.29423E-02 14256   0.926E-01    0.836E-01
DAV:   6    -0.636714855653E+03   -0.12461E-03   -0.21282E-03 12448   0.565E-01    0.464E-01
DAV:   7    -0.636714805160E+03    0.50494E-04   -0.37483E-04 13192   0.313E-01    0.351E-01
DAV:   8    -0.636714750525E+03    0.54635E-04   -0.15894E-04 11064   0.136E-01    0.778E-02
DAV:   9    -0.636714748108E+03    0.24167E-05   -0.11219E-04  8776   0.684E-02
   1 F= -.63671475E+03 E0= -.63671475E+03  d E =-.765604E-23
  in kB     145.14800   145.11310   145.24844     0.03484     0.20211     0.02607
  external pressure =      145.17 kB  Pullay stress =        0.00 kB

S100 at 15 GPa, as DFT relaxed it:
P1; a 8.277, b 8.441, c 8.444, α 117.5, β 100.9, γ 100.9
Ta 0.165 0.187 0.857
Bi 0.829 0.813 0.143
Bi 0.164 0.699 0.360
Bi 0.668 0.605 0.445
Bi 0.334 0.883 0.047
Bi 0.837 0.298 0.641
Bi 0.330 0.395 0.561
Sb 0.657 0.108 0.939
F 0.542 0.829 0.147
F 0.469 0.679 0.362
F 0.435 0.375 0.345
F 0.563 0.124 0.145
F 0.767 0.796 0.364
F 0.235 0.699 0.131
F 0.942 0.087 0.630
F 0.065 0.393 0.873
F 0.136 0.731 0.820
F 0.859 0.778 0.677
F 0.653 0.949 0.693
F 0.350 0.568 0.829
F 0.346 0.406 0.020
F 0.638 0.073 0.480
F 0.146 0.434 0.200
F 0.851 0.080 0.316
F 0.735 0.906 0.961
F 0.265 0.617 0.548
F 0.027 0.892 0.065
F 0.962 0.606 0.427
F 0.525 0.316 0.640
F 0.469 0.178 0.859
F 0.439 0.879 0.837
F 0.566 0.623 0.662
F 0.762 0.289 0.866
F 0.234 0.214 0.653
F 0.935 0.598 0.126
F 0.067 0.916 0.373
F 0.142 0.220 0.327
F 0.847 0.267 0.152
F 0.645 0.444 0.178
F 0.353 0.053 0.310
F 0.362 0.926 0.521
F 0.641 0.579 0.967
F 0.156 0.938 0.689
F 0.854 0.562 0.804
F 0.736 0.379 0.452
F 0.264 0.110 0.034
F 0.041 0.396 0.578
F 0.979 0.115 0.929
Ta has 7 F at 1.84–2.10 Å; Bi has 7 F at 1.94–2.20 Å; Sb has 7 F at 1.85–2.07 Å.

VASP's OSZICAR for S100 at 15 GPa, and the stress from its OUTCAR, to which the script adds a correction for the finite basis (the Pulay stress):
       N       E                     dE             d eps       ncg     rms          rms(c)
DAV:   1    -0.635928039142E+03   -0.63593E+03   -0.77502E+00 12904   0.306E+01    0.341E+01
DAV:   2    -0.635840530144E+03    0.87509E-01   -0.87436E-01 14280   0.109E+01    0.285E+01
DAV:   3    -0.635945872363E+03   -0.10534E+00   -0.56659E-01 14224   0.126E+01    0.277E+01
DAV:   4    -0.635843803552E+03    0.10207E+00   -0.34437E-01 14448   0.988E+00    0.324E+00
DAV:   5    -0.635848639760E+03   -0.48362E-02   -0.52483E-02 13904   0.112E+00    0.257E+00
DAV:   6    -0.635849055841E+03   -0.41608E-03   -0.22806E-03 13136   0.583E-01    0.952E-01
DAV:   7    -0.635849039843E+03    0.15998E-04   -0.67545E-04 14248   0.364E-01    0.749E-01
DAV:   8    -0.635848870844E+03    0.16900E-03   -0.21889E-04 11720   0.185E-01    0.366E-01
DAV:   9    -0.635848828209E+03    0.42635E-04   -0.16654E-04 10288   0.102E-01    0.147E-01
DAV:  10    -0.635848818872E+03    0.93368E-05   -0.28078E-05  5232   0.393E-02
   1 F= -.63584882E+03 E0= -.63584882E+03  d E =-.484711E-47
  in kB     144.46203   143.71267   143.43833     0.13876    -0.44653     0.15433
  external pressure =      143.87 kB  Pullay stress =        0.00 kB

BiF5 at 15 GPa, as DFT relaxed it:
P21/c; a 4.773, b 4.539, c 12.310, α 90.0, β 108.9, γ 90.0
Bi 4e 0.039 0.782 0.621
F 4e 0.104 0.608 0.789
F 4e 0.757 0.078 0.503
F 4e 0.422 0.938 0.711
F 4e 0.192 0.392 0.589
F 4e 0.664 0.585 0.597
Bi has 7 F at 1.93–2.16 Å.

VASP's OSZICAR for BiF5 at 15 GPa, and the stress from its OUTCAR, to which the script adds a correction for the finite basis (the Pulay stress):
       N       E                     dE             d eps       ncg     rms          rms(c)
DAV:   1    -0.332517568727E+03   -0.33252E+03   -0.37299E+00  6368   0.236E+01    0.176E+00
DAV:   2    -0.332500388710E+03    0.17180E-01   -0.43483E-01  7856   0.653E+00    0.976E-01
DAV:   3    -0.332497806938E+03    0.25818E-02   -0.80368E-02  8848   0.280E+00    0.573E-01
DAV:   4    -0.332500154116E+03   -0.23472E-02   -0.32568E-02  7088   0.182E+00    0.529E-01
DAV:   5    -0.332499971600E+03    0.18252E-03   -0.16576E-03  8120   0.454E-01    0.278E-01
DAV:   6    -0.332499699684E+03    0.27192E-03   -0.20409E-03  8280   0.717E-01    0.108E-01
DAV:   7    -0.332499699224E+03    0.46072E-06   -0.29722E-04  8400   0.250E-01    0.392E-02
DAV:   8    -0.332499709802E+03   -0.10578E-04   -0.11878E-04  8168   0.925E-02    0.170E-02
DAV:   9    -0.332499702800E+03    0.70018E-05   -0.54108E-06  3160   0.474E-02
   1 F= -.33249970E+03 E0= -.33249970E+03  d E =-.103969E-25
  in kB     143.86786   144.75083   143.91217     0.00000     0.00000     0.29158
  external pressure =      144.18 kB  Pullay stress =        0.00 kB

TaSbF10 at 15 GPa, as DFT relaxed it:
C2/m; a 9.043, b 12.572, c 4.459, α 90.0, β 109.3, γ 90.0
Ta 4h 0.500 0.748 0.500
Sb 4i 0.250 0.000 0.311
F 8j 0.385 0.893 0.231
F 4i 0.372 0.000 0.733
F 8j 0.635 0.197 0.310
F 8j 0.113 0.895 0.380
F 4i 0.129 0.000 0.889
F 8j 0.634 0.306 0.873
Ta has 8 F at 1.83–2.25 Å; Sb has 6 F at 1.84–1.92 Å.

VASP's OSZICAR for TaSbF10 at 15 GPa, and the stress from its OUTCAR, to which the script adds a correction for the finite basis (the Pulay stress):
       N       E                     dE             d eps       ncg     rms          rms(c)
DAV:   1    -0.277186250952E+03   -0.27719E+03   -0.59488E+00 16104   0.304E+01    0.689E+01
DAV:   2    -0.276794450978E+03    0.39180E+00   -0.13636E+00 16856   0.220E+01    0.403E+01
DAV:   3    -0.276812444063E+03   -0.17993E-01   -0.16293E-01 17032   0.655E+00    0.573E+00
DAV:   4    -0.276810515667E+03    0.19284E-02   -0.17093E-02 17042   0.239E+00    0.575E-01
DAV:   5    -0.276810569872E+03   -0.54205E-04   -0.23066E-03 16754   0.529E-01    0.419E-01
DAV:   6    -0.276810573911E+03   -0.40397E-05   -0.44335E-04 16232   0.399E-01    0.227E-01
DAV:   7    -0.276810533722E+03    0.40190E-04   -0.12576E-04 14064   0.236E-01    0.576E-02
DAV:   8    -0.276810529077E+03    0.46448E-05   -0.39800E-05  9968   0.956E-02
   1 F= -.27681053E+03 E0= -.27681053E+03  d E =-.469402E-13
  in kB     144.83007   144.65903   144.39992     0.00000    -0.00000    -0.04516
  external pressure =      144.63 kB  Pullay stress =        0.00 kB
